# Phonons of I in DFT: Bi3SbW3I32

Calculated with VASP (r²SCAN+rVV10) and phonopy.

## The displacements

| Run | Atom | Displacement (Å) | Energy above the undisplaced cell (meV) | Restoring force over displacement (eV/Å²) | Electronic steps |
| --- | --- | --- | --- | --- | --- |
| 1 | I 1 | 0.0121 0.0000 0.0160 | 0.93 | 3.924 | 8 |
| 2 | I 1 | 0.0059 −0.0110 −0.0156 | 1.22 | 6.245 | 8 |
| 3 | I 1 | 0.0059 0.0110 −0.0156 | 0.09 | 2.785 | 8 |
| 4 | I 1 | −0.0121 0.0000 −0.0160 | 0.66 | 4.017 | 8 |
| 5 | I 1 | −0.0059 0.0110 0.0156 | 1.19 | 5.830 | 8 |
| 6 | I 1 | −0.0059 −0.0110 0.0156 | 1.03 | 2.804 | 8 |

## The run that the report quotes

```
DAV:   2    -0.876496703755E+03    0.47702E-02   -0.23369E-01   336   0.110E+00    0.516E+00
DAV:   3    -0.876487484800E+03    0.92190E-02   -0.40307E-02   368   0.444E-01    0.570E-01
DAV:   4    -0.876487899310E+03   -0.41451E-03   -0.30703E-03   344   0.123E-01    0.154E-01
DAV:   5    -0.876487925606E+03   -0.26296E-04   -0.17887E-04   400   0.305E-02    0.138E-01
DAV:   6    -0.876488007993E+03   -0.82388E-04   -0.88330E-05   360   0.252E-02    0.376E-02
DAV:   7    -0.876488032663E+03   -0.24670E-04   -0.16533E-05   352   0.998E-03    0.140E-02
DAV:   8    -0.876488032308E+03    0.35527E-06   -0.63550E-07   184   0.206E-03
   1 F= -.87648803E+03 E0= -.87648803E+03  d E =-.137746E-18
```

```
  FREE ENERGIE OF THE ION-ELECTRON SYSTEM (eV)
  ---------------------------------------------------
  free  energy   TOTEN  =      -876.48803231 eV

  energy  without entropy=     -876.48803231  energy(sigma->0) =     -876.48803231
 POSITION                                       TOTAL-FORCE (eV/Angst)
 -----------------------------------------------------------------------------------
      7.37681      5.29855     -3.72025        -0.000832      0.086877      0.098683
     11.05636      3.02441     -3.70461         0.007225      0.020720     -0.011430
      7.37091      0.73930    -13.46696         0.007161      0.020456     -0.011156
      7.37091      0.73930      6.05774         0.004924      0.021943     -0.011093
      3.68545     -1.54582     -3.70461         0.005621      0.020723     -0.013101
      7.37091     -3.83094     -3.70461         0.005689      0.019527     -0.010433
      3.68545      3.02441     -3.70461         0.005253      0.021597     -0.010710
      7.37091      0.73930     -3.70461         0.005683      0.021842     -0.012093
     11.05636     -1.54582     -3.70461         0.005732      0.020423     -0.012835
      3.68545     -0.73930      1.17657         0.005507     -0.016694     -0.018134
      7.37091     -3.02441      1.17657         0.006453     -0.018010     -0.011480
      3.68545     -5.30953     -8.58578         0.005488     -0.020090     -0.012917
      7.37091      1.54582      1.17657         0.005476     -0.018867     -0.011568
      3.68545     -0.73930     -8.58578         0.005789     -0.020876     -0.012746
      7.37091     -3.02441     -8.58578         0.005788     -0.020136     -0.013268
      3.68545      3.83094     -8.58578         0.005291     -0.020920     -0.013589
      7.37091      1.54582     -8.58578         0.004725     -0.023455     -0.015239
     11.05636     -0.73930     -8.58578         0.005819     -0.015351     -0.017159
      7.37091     -5.30953     -6.05774        -0.005795     -0.018965      0.012281
      7.37091     -0.73930      3.70461        -0.005767     -0.021348      0.008267
      3.68545     -3.02441     -6.05774        -0.005687     -0.021208      0.012237
     11.05636     -3.02441     -6.05774        -0.005720     -0.022038      0.014671
      3.68545      1.54582     -6.05774        -0.005682     -0.022351      0.011446
      7.37091     -0.73930     -6.05774        -0.005559     -0.020829      0.010990
      7.37091     -0.73930    -15.82009        -0.005738     -0.021358      0.012126
      7.37091      3.83094     -6.05774        -0.003498     -0.084935     -0.081156
     11.05636      1.54582     -6.05774        -0.005272     -0.023561      0.008414
     11.05636      0.73930    -10.93892        -0.004086      0.017521      0.010850
     11.05636      5.30953     -1.17657        -0.005440      0.021445      0.013405
      7.37091      3.02441    -10.93892        -0.005776      0.020271      0.012469
     11.05636     -3.83094     -1.17657        -0.005678      0.020837      0.012881
      3.68545      0.73930     -1.17657        -0.005144      0.021086      0.013113
      7.37091     -1.54582     -1.17657        -0.005760      0.018883      0.014218
      7.37091     -1.54582    -10.93892        -0.005489      0.019882      0.011598
      7.37091      3.02441     -1.17657        -0.005018      0.016070      0.009530
     11.05636      0.73930     -1.17657        -0.005682      0.020889      0.012928
 -----------------------------------------------------------------------------------
    total drift:                                0.000189      0.000020     -0.000193
```

## Frequencies at the wave vectors that the supercell holds, in THz

(−0.333, 0.000, 0.333): 0.66 0.80 1.13 1.26 1.54 1.62 1.70 1.87 2.33 2.47 4.87 4.94

(0.333, −0.333, 0.000): 0.93 1.20 1.38 1.45 1.89 1.93 1.95 2.02 2.21 2.34 4.70 4.79

(−0.333, −0.333, −0.333): 0.96 1.02 1.33 1.34 1.49 1.83 1.94 1.95 2.60 2.70 4.76 4.88

Further known sources of error: the form of the fit or interpolation.
